# Local structure and the atoms' vibrations: CeV3SbF20, polymorph S155

The nominal charges in CeV3SbF20 are Ce +3, V +4, Sb +5 and F -1.

Local structure and the atoms' vibrations of polymorph S155: near contacts, from the learned potential's harmonic phonons
| Pair | Contacts in the primitive cell | Mean length (Å) | Static variance (Å²) | Thermal σ² at 20 K (Å²) | At 300 K | Range of lengths (Å) | Range of σ² at 300 K |
| --- | --- | --- | --- | --- | --- | --- | --- |
| V–F | 36 | 1.879 | 0.0074 | 0.0023 | 0.0032 | 1.669 to 1.988 | 0.0015 to 0.0044 |
| Sb–F | 12 | 1.887 | 0.0030 | 0.0016 | 0.0019 | 1.844 to 1.964 | 0.0016 to 0.0026 |
| Ce–F from 1.97 Å | 2 | 1.974 | 0.0000 | 0.0017 | 0.0020 | 1.974 to 1.974 | 0.0020 to 0.0020 |
| Ce–F from 2.21 Å | 16 | 2.364 | 0.0106 | 0.0037 | 0.0091 | 2.215 to 2.512 | 0.0041 to 0.0179 |

The atoms' vibrations in S155, where β is the reduced partition function ratio for a nominal isotope one unit heavier than the element's mean mass
| Element | Kinetic energy at 300 K (meV) | Mean force constant (N/m) | 1000 ln β per mass unit at 300 K | At 600 K |
| --- | --- | --- | --- | --- |
| F | 48.32 | 161 | 18.46 | 5.00 |
| V | 50.36 | 527 | 8.63 | 2.35 |
| Sb | 46.53 | 855 | 2.44 | 0.67 |
| Ce | 41.88 | 367 | 0.85 | 0.22 |

Limits and warnings
The motion is harmonic, so the peaks are symmetric. These values have no error bar of their own.
For these phonons DFT's structure of S155 was relaxed afresh in the learned potential, which changed it by 2.0% in volume and up to 0.36 Å in an atom's place. The phonons are those of the result, which can differ from the search's structure too.
With the force constants interpolated between the supercell's own wave vectors, S155 has imaginary modes down to 0.03i THz, which are left out of any sum that meets them. They may be artefacts of that interpolation.
The potential has no spins, so magnetic order, its heat capacity and its coupling to the lattice are left out.
In S155 50% of the rms force at 600 K isn't harmonic, so its values at that temperature and above are rough.
For F in S155 40% of the rms force isn't harmonic at 300 K, so that element's motion is rough from there.
No separate long-range electric term is added to the phonons, so the splitting of longitudinal from transverse optical modes is missing at Γ and rough near it.

Wall time and hardware
The phonons, the pair distributions and the neutron spectra together, in the learned potential, for S155 (50 atoms in the cell): 32 s on one H100 and 20 CPU cores, both shared with up to five other calculations.
